# A search for the whole electrode reaction for S1: Ba5VSe4N2

Its self-consistent runs, the preliminary ones and those for corrections included. Energies and band edges depend on the cutoff and k-points, and different programs and functionals share no zero
| Program | Functional | Cutoff (eV) | Cell | Å³/atom | k-points | Energy (eV) | Pressure (GPa) | Largest force (eV/Å) |
| --- | --- | --- | --- | --- | --- | --- | --- | --- |
| VASP | r2scan+rvv10 (spin) | 500 | Ba1Se1 | 36.534 | 8 | −46.29501 |  | 0.0000 |
| VASP | r2scan+rvv10 | 600 | Ba1Se1 | 36.180 | 8 | −46.29848 | −0.009 | 0.0000 |
| VASP | r2scan+rvv10 | 600 | Ba1Se1 | 36.180 | 20 | −46.30319 | −0.024 | 0.0000 |
| VASP | r2scan+rvv10 (spin) | 500 | V1N1 | 8.549 | 32 | −27.64671 |  | 0.0000 |
| VASP | r2scan+rvv10 | 600 | V1N1 | 8.445 | 96 | −27.66914 | −0.159 | 0.0000 |
| VASP | r2scan+rvv10 (spin) | 500 | V1N1 | 8.445 | 192 | −27.64930 |  | 0.0000 |
| VASP | r2scan+rvv10 | 500 | V1N1 | 8.445 | 192 | −27.64930 |  | 0.0000 |
| VASP | r2scan+rvv10 (spin) | 500 | V2N2 | 8.445 | 256 | −55.29806 |  | 0.0007 |
| VASP | r2scan+rvv10 (spin) | 500 | V2N2 | 8.445 | 96 | −55.29824 |  | 0.0000 |
| VASP | r2scan+rvv10 (spin) | 500 | V2N2 | 8.445 | 228 | −55.29691 |  | 0.0009 |
| VASP | r2scan+rvv10 | 600 | V1N1 | 8.445 | 462 | −27.66888 | −0.023 | 0.0000 |
| VASP | r2scan+rvv10 (spin) | 500 | Ba8V4N12 | 18.738 | 7 | −422.29680 |  | 0.2731 |
| VASP | r2scan+rvv10 | 600 | Ba8V4N12 | 18.215 | 6 | −422.48759 | 0.034 | 0.0255 |
| VASP | r2scan+rvv10 | 600 | Ba8V4N12 | 18.215 | 15 | −422.50160 | 0.044 | 0.0200 |
| VASP | r2scan+rvv10 (spin) | 500 | V1N1 | 8.681 | 20 | −27.23704 |  | 0.0000 |
| VASP | r2scan+rvv10 (spin) | 600 | V1N1 | 8.552 | 47 | −27.27027 | 0.491 | 0.0000 |
| VASP | r2scan+rvv10 (spin) | 600 | V1N1 | 8.553 | 47 | −27.27023 | 0.419 | 0.0000 |
| VASP | r2scan+rvv10 | 500 | V1N1 | 8.552 | 84 | −27.24618 |  | 0.0000 |
| VASP | r2scan+rvv10 (spin) | 500 | V1N1 | 8.552 | 84 | −27.24618 |  | 0.0000 |
| VASP | r2scan+rvv10 (spin) | 500 | V1N1 | 8.552 | 84 | −27.24218 |  | 0.0000 |
| VASP | r2scan+rvv10 (spin) | 500 | V2N2 | 8.552 | 144 | −54.69642 |  | 0.0000 |
| VASP | r2scan+rvv10 (spin) | 500 | V1N1 | 8.552 | 104 | −27.24408 |  | 0.0000 |
| VASP | r2scan+rvv10 (spin) | 500 | V2N2 | 8.552 | 144 | −54.69268 |  | 0.0000 |
| VASP | r2scan+rvv10 (spin) | 600 | V2N2 | 8.845 | 32 | −54.79830 | 0.096 | 0.0000 |
| VASP | r2scan+rvv10 (spin) | 600 | V2N2 | 8.845 | 275 | −54.79464 | 0.439 | 0.0000 |
| VASP | r2scan+rvv10 (spin) | 500 | V6N3 | 10.395 | 13 | −131.99504 |  | 0.1354 |
| VASP | r2scan+rvv10 | 600 | V6N3 | 10.278 | 18 | −132.08112 | 0.012 | 0.0158 |
| VASP | r2scan+rvv10 (spin) | 500 | V6N3 | 10.278 | 44 | −131.97020 |  | 0.0894 |
| VASP | r2scan+rvv10 | 500 | V6N3 | 10.278 | 44 | −131.97019 |  | 0.0892 |
| VASP | r2scan+rvv10 (spin) | 500 | V6N3 | 10.278 | 44 | −131.97019 |  | 0.0879 |
| VASP | r2scan+rvv10 (spin) | 500 | V6N3 | 10.278 | 100 | −131.97017 |  | 0.0893 |
| VASP | r2scan+rvv10 | 600 | V6N3 | 10.278 | 70 | −132.09812 | 0.024 | 0.0546 |
| VASP | r2scan+rvv10 (spin) | 500 | Li14V2N8 | 9.062 | 8 | −182.73970 |  | 0.1623 |
| VASP | r2scan+rvv10 | 600 | Li14V2N8 | 9.035 | 7 | −182.85741 | 0.012 | 0.0044 |
| VASP | r2scan+rvv10 | 600 | Li14V2N8 | 9.035 | 18 | −182.85854 | 0.007 | 0.0041 |
| VASP | r2scan+rvv10 (spin) | 500 | Ba2 | 62.458 | 15 | −54.72554 |  | 0.0273 |
| VASP | r2scan+rvv10 (spin) | 600 | Ba2 | 65.965 | 32 | −54.73728 | −0.003 | 0.0012 |
| VASP | r2scan+rvv10 (spin) | 600 | Ba2 | 66.076 | 32 | −54.73729 | −0.000 | 0.0022 |
| VASP | r2scan+rvv10 (spin) | 600 | Ba2 | 65.851 | 32 | −54.73733 | 0.003 | 0.0002 |
| VASP | r2scan+rvv10 | 600 | Ba2 | 65.851 | 153 | −54.69261 | −0.358 | 0.0000 |
| VASP | r2scan+rvv10 | 600 | Ba2 | 62.773 | 153 | −54.70262 | 0.027 | 0.0000 |
